# More states and competing phases in DFT: LiAgH2O2

DFT here is VASP in r²SCAN+rVV10.

LiAg3O2, as DFT relaxed it:
Ibam; a 5.920, b 9.878, c 5.637, α 90.0, β 90.0, γ 90.0
Li 4b 0.500 0.000 0.250
Ag 8e 0.250 0.250 0.250
Ag 4c 0.000 0.000 0.500
O 8j 0.321 0.095 0.000
Li has 4 O at 2.00 Å; Ag has 2 O at 2.12 Å.

The relaxation of LiAg3O2 on the coarser k-mesh, printed by the script:
step   energy/eV  volume/Å³  force/(eV/Å)  pressure/GPa  cycles
   1  -151.90233    167.908        0.0252        -1.511       8
   2  -151.91713    164.572        0.0185         0.135      12
   3   -151.9172    164.823        0.0025         -0.05      14

VASP's OSZICAR for LiAg3O2, on the final 5×5×5 k-mesh:
       N       E                     dE             d eps       ncg     rms          rms(c)
DAV:   1    -0.152008567954E+03   -0.15201E+03   -0.31333E+00  6940   0.147E+01    0.281E+00
DAV:   2    -0.151918883107E+03    0.89685E-01   -0.33617E-01  7576   0.648E+00    0.138E+00
DAV:   3    -0.151918320958E+03    0.56215E-03   -0.19098E-02  7764   0.121E+00    0.677E-01
DAV:   4    -0.151917479922E+03    0.84104E-03   -0.45763E-03  6880   0.788E-01    0.755E-02
DAV:   5    -0.151917611579E+03   -0.13166E-03   -0.45446E-04  8576   0.209E-01    0.360E-02
DAV:   6    -0.151917663957E+03   -0.52377E-04   -0.26792E-05  6552   0.503E-02    0.771E-03
DAV:   7    -0.151917672192E+03   -0.82349E-05   -0.29534E-06  3448   0.212E-02    0.172E-03
DAV:   8    -0.151917671007E+03    0.11852E-05   -0.13779E-06  3432   0.136E-02
   1 F= -.15191767E+03 E0= -.15191767E+03  d E =-.248987E-27

AgO, as DFT relaxed it:
P21/c; a 5.785, b 3.474, c 5.517, α 90.0, β 107.1, γ 90.0
Ag 2a 0.000 0.500 0.500
Ag 2d 0.500 0.500 0.000
O 4e 0.709 0.161 0.279
Ag has 2 or 4 O at 2.03–2.12 Å.

The relaxation of AgO on the coarser k-mesh, printed by the script:
step  energy/eV  volume/Å³  force/(eV/Å)  pressure/GPa  cycles
   1  -99.65758    108.414         0.125        -1.876       9
   2  -99.67311    106.253        0.1277        -0.412      11
   3  -99.67776    105.653        0.0081         0.287       9
   4  -99.67803     105.96         0.006         -0.07       9

VASP's OSZICAR for AgO, on the final 7×5×4 k-mesh:
       N       E                     dE             d eps       ncg     rms          rms(c)
DAV:   1    -0.997037552011E+02   -0.99704E+02   -0.21166E+00  8040   0.190E+01    0.157E+00
DAV:   2    -0.996819961587E+02    0.21759E-01   -0.23590E-01  9536   0.921E+00    0.992E-01
DAV:   3    -0.996776388347E+02    0.43573E-02   -0.29875E-02  8488   0.322E+00    0.581E-01
DAV:   4    -0.996768948338E+02    0.74400E-03   -0.72253E-03  8600   0.977E-01    0.200E-01
DAV:   5    -0.996767238513E+02    0.17098E-03   -0.12227E-03  8432   0.568E-01    0.525E-02
DAV:   6    -0.996767114588E+02    0.12392E-04   -0.11148E-04  9064   0.186E-01    0.162E-02
DAV:   7    -0.996767178098E+02   -0.63510E-05   -0.21381E-05  7472   0.442E-02    0.104E-02
DAV:   8    -0.996767254457E+02   -0.76359E-05   -0.25167E-06  3912   0.277E-02    0.235E-03
DAV:   9    -0.996767250044E+02    0.44132E-06   -0.11901E-06  3864   0.153E-02
   1 F= -.99676725E+02 E0= -.99676724E+02  d E =-.228896E-05

Ag4O3, as DFT relaxed it:
I41/amd (origin choice 1); a 6.405, b 6.405, c 10.843, α 90.0, β 90.0, γ 90.0
Ag 8d 0.750 0.500 0.875
Ag 8c 0.500 0.250 0.625
O 4b 0.500 0.500 0.000
O 8e 0.500 0.000 0.995
Ag has 2 or 4 O at 2.06–2.14 Å.

The relaxation of Ag4O3 on the coarser k-mesh, printed by the script:
step   energy/eV  volume/Å³  force/(eV/Å)  pressure/GPa  cycles
   1   -186.6915    222.246        0.0137         0.071      20
   2  -186.69136     222.38        0.0002         0.011      15

VASP's OSZICAR for Ag4O3, on the final 6×6×6 k-mesh:
       N       E                     dE             d eps       ncg     rms          rms(c)
DAV:   1     0.490512999544E+04    0.49051E+04   -0.11727E+05 15120   0.219E+03
DAV:   2     0.199933669341E+03   -0.47052E+04   -0.44786E+04 13864   0.116E+03
DAV:   3    -0.256011449461E+03   -0.45595E+03   -0.42670E+03 22624   0.400E+02
DAV:   4    -0.293788504480E+03   -0.37777E+02   -0.35660E+02 22392   0.127E+02
DAV:   5    -0.295454975426E+03   -0.16665E+01   -0.16438E+01 23712   0.259E+01
DAV:   6    -0.295549467713E+03   -0.94492E-01   -0.94016E-01 22272   0.516E+00    0.369E+01
DAV:   7    -0.188767372068E+03    0.10678E+03   -0.84461E+01 20632   0.944E+01    0.156E+01
DAV:   8    -0.186425249081E+03    0.23421E+01   -0.13720E+01 24712   0.299E+01    0.966E+00
DAV:   9    -0.186678935719E+03   -0.25369E+00   -0.73156E-01 19832   0.718E+00    0.743E+00
DAV:  10    -0.186662777368E+03    0.16158E-01   -0.79201E-01 19008   0.108E+01    0.234E+00
DAV:  11    -0.186693998170E+03   -0.31221E-01   -0.16432E-01 22968   0.497E+00    0.106E+00
DAV:  12    -0.186705227380E+03   -0.11229E-01   -0.31393E-02 20112   0.168E+00    0.601E-01
DAV:  13    -0.186706740652E+03   -0.15133E-02   -0.38840E-03 23000   0.644E-01    0.366E-01
DAV:  14    -0.186706833935E+03   -0.93283E-04   -0.15618E-03 19864   0.343E-01    0.111E-01
DAV:  15    -0.186706853827E+03   -0.19892E-04   -0.18887E-04 20624   0.118E-01    0.375E-02
DAV:  16    -0.186706872642E+03   -0.18815E-04   -0.40122E-05 17288   0.502E-02    0.125E-02
DAV:  17    -0.186706876694E+03   -0.40523E-05   -0.10839E-05 10904   0.271E-02
   1 F= -.18670688E+03 E0= -.18669337E+03  d E =-.270122E-01  mag=     1.3510

LiAgO, as DFT relaxed it:
I4/mmm; a 9.135, b 9.135, c 3.745, α 90.0, β 90.0, γ 90.0
Li 8j 0.000 0.364 0.500
Ag 8h 0.661 0.661 0.500
O 8i 0.000 0.323 0.000
Li has 4 O at 1.91–2.04 Å; Ag has 2 O at 2.08 Å.

The relaxation of LiAgO on the coarser k-mesh, printed by the script:
step   energy/eV  volume/Å³  force/(eV/Å)  pressure/GPa  cycles
   1  -127.88884    158.797        0.0517        -1.112       9
   2  -127.88929    155.622        0.0456           0.2      12
   3  -127.88327    154.633         0.041         1.125      12
   4   -127.8982    156.815        0.0089        -0.276      13
   5  -127.89852    156.259        0.0041         0.009      13

VASP's OSZICAR for LiAgO, on the final 7×4×4 k-mesh:
       N       E                     dE             d eps       ncg     rms          rms(c)
DAV:   1    -0.127933789868E+03   -0.12793E+03   -0.23236E+00  7428   0.143E+01    0.245E+00
DAV:   2    -0.127901524099E+03    0.32266E-01   -0.14753E-01  8944   0.422E+00    0.135E+00
DAV:   3    -0.127899622891E+03    0.19012E-02   -0.63990E-03  8332   0.557E-01    0.585E-01
DAV:   4    -0.127899230851E+03    0.39204E-03   -0.22664E-03  7320   0.540E-01    0.614E-02
DAV:   5    -0.127899271601E+03   -0.40750E-04   -0.20697E-04  9372   0.177E-01    0.354E-02
DAV:   6    -0.127899297746E+03   -0.26144E-04   -0.25372E-05  7264   0.459E-02    0.126E-02
DAV:   7    -0.127899301796E+03   -0.40507E-05   -0.20699E-06  4240   0.260E-02    0.240E-03
DAV:   8    -0.127899302019E+03   -0.22239E-06   -0.19033E-06  3624   0.165E-02
   1 F= -.12789930E+03 E0= -.12789930E+03  d E =-.663666E-18

LiAgO2, as DFT relaxed it:
P42/mmc; a 3.062, b 3.062, c 9.747, α 90.0, β 90.0, γ 90.0
Li 2e 0.000 0.000 0.750
Ag 2b 0.500 0.500 0.000
O 4i 0.000 0.500 0.867
Li has 4 O at 1.91 Å; Ag has 4 O at 2.01 Å.

The relaxation of LiAgO2 on the coarser k-mesh, printed by the script:
step  energy/eV  volume/Å³  force/(eV/Å)  pressure/GPa  cycles
   1  -76.15669     92.075        0.0565        -0.577       8
   2  -76.15878      91.38        0.0061         0.012      11

VASP's OSZICAR for LiAgO2, on the final 8×8×3 k-mesh:
       N       E                     dE             d eps       ncg     rms          rms(c)
DAV:   1    -0.761583359799E+02   -0.76158E+02   -0.17091E+00  4200   0.154E+01    0.167E+00
DAV:   2    -0.761581693854E+02    0.16659E-03   -0.49206E-02  4208   0.215E+00    0.108E+00
DAV:   3    -0.761577189894E+02    0.45040E-03   -0.88325E-03  4464   0.815E-01    0.131E-01
DAV:   4    -0.761577364688E+02   -0.17479E-04   -0.84013E-04  4624   0.430E-01    0.776E-02
DAV:   5    -0.761577203770E+02    0.16092E-04   -0.11669E-04  4552   0.166E-01    0.356E-02
DAV:   6    -0.761577266029E+02   -0.62259E-05   -0.25604E-05  4040   0.638E-02    0.817E-03
DAV:   7    -0.761577304529E+02   -0.38500E-05   -0.36680E-06  2544   0.221E-02    0.381E-03
DAV:   8    -0.761577318600E+02   -0.14072E-05   -0.91141E-07  2112   0.131E-02
   1 F= -.76157732E+02 E0= -.76157732E+02  d E =-.121042E-52

Li3AgO3, as DFT relaxed it:
P42/mnm; a 9.079, b 9.079, c 3.531, α 90.0, β 90.0, γ 90.0
Li 8i 0.144 0.592 0.000
Li 4f 0.170 0.170 0.000
Ag 4f 0.617 0.617 0.000
O 4g 0.108 0.108 0.500
O 8i 0.383 0.166 0.000
Li has 4 O at 1.90–2.25 Å; Ag has 4 O at 1.98–2.04 Å.

The relaxation of Li3AgO3 on the coarser k-mesh, printed by the script:
step   energy/eV  volume/Å³  force/(eV/Å)  pressure/GPa  cycles
   1  -233.80954    293.973        0.0813        -0.629      10
   2  -233.82195    291.039        0.0216         0.033      11

VASP's OSZICAR for Li3AgO3, on the final 7×3×3 k-mesh:
       N       E                     dE             d eps       ncg     rms          rms(c)
DAV:   1    -0.233898138301E+03   -0.23390E+03   -0.47040E+00  4192   0.167E+01    0.402E+00
DAV:   2    -0.233845322213E+03    0.52816E-01   -0.26387E-01  4856   0.691E+00    0.234E+00
DAV:   3    -0.233831404058E+03    0.13918E-01   -0.40237E-02  4640   0.267E+00    0.137E+00
DAV:   4    -0.233829587582E+03    0.18165E-02   -0.16821E-02  4664   0.928E-01    0.231E-01
DAV:   5    -0.233829214281E+03    0.37330E-03   -0.23224E-03  4952   0.484E-01    0.906E-02
DAV:   6    -0.233829152425E+03    0.61856E-04   -0.69183E-04  4712   0.202E-01    0.377E-02
DAV:   7    -0.233829139589E+03    0.12836E-04   -0.63797E-05  4024   0.578E-02    0.182E-02
DAV:   8    -0.233829123423E+03    0.16166E-04   -0.92740E-06  2336   0.361E-02    0.782E-03
DAV:   9    -0.233829121738E+03    0.16845E-05   -0.57735E-06  2112   0.250E-02
   1 F= -.23382912E+03 E0= -.23382912E+03  d E =-.353247E-57

H2O, as DFT relaxed it:
Cmc21; a 4.372, b 7.630, c 7.105, α 90.0, β 90.0, γ 90.0
H 4a 0.000 0.163 0.302
H 4a 0.000 0.039 0.481
H 8b 0.682 0.267 0.517
O 4a 0.000 0.163 0.441
O 4a 0.500 0.331 0.564
H has 1 O at 0.99 Å.

The relaxation of H2O on the coarser k-mesh, printed by the script:
step  energy/eV  volume/Å³  force/(eV/Å)  pressure/GPa  cycles
   1  -63.08097    115.137          0.06         0.472       7
   2  -63.08479    117.455        0.0548         0.079      10
   3  -63.08532    117.931        0.0107        -0.113       9
   4   -63.0854    118.515        0.0134        -0.243       9

VASP's OSZICAR for H2O, on the final 6×6×3 k-mesh:
       N       E                     dE             d eps       ncg     rms          rms(c)
DAV:   1    -0.630840314326E+02   -0.63084E+02   -0.77588E-01  2688   0.951E+00    0.685E-01
DAV:   2    -0.630844280074E+02   -0.39657E-03   -0.19277E-02  3584   0.803E-01    0.375E-01
DAV:   3    -0.630847785912E+02   -0.35058E-03   -0.95880E-04  3168   0.193E-01    0.127E-01
DAV:   4    -0.630849623469E+02   -0.18376E-03   -0.28770E-04  3584   0.969E-02    0.163E-02
DAV:   5    -0.630849849072E+02   -0.22560E-04   -0.18490E-05  3344   0.360E-02    0.432E-03
DAV:   6    -0.630849869377E+02   -0.20305E-05   -0.23791E-06  2912   0.909E-03
   1 F= -.63084987E+02 E0= -.63084987E+02  d E =-.837073E-17
